# Thermal expansion and heat capacity: LiGaPdI4, polymorph S41

The nominal charges in LiGaPdI4 are Li +1, Ga +1, Pd +2 and I -1.

Thermal expansion and heat capacity of polymorph S41, from harmonic phonons in the learned potential
| At 300 K | Value | Error bar | The bar covers |
| --- | --- | --- | --- |
| Volume expansion, first order (10⁻⁶/K) | 81.4 | ±6.7 | supercell, mesh and strain; the two theories |
| Volume expansion, quasi-harmonic over volume (10⁻⁶/K) | 88.1 | ±7.0 | the two theories; the fit's range |
| Grüneisen parameter, αBV/Cv | 1.06 | ±0.09 | supercell, mesh and strain; the two theories |
| Cp (J/(K mol of atoms)) | 24.77 | ±0.11 | supercell, mesh and strain; the expansion's bar |
| Vibrational entropy (J/(K mol of atoms)) | 44.84 | ±0.01 | supercell, mesh and strain |
| Static bulk modulus (GPa) | 17.3 | ±0.1 | supercell, mesh and strain |
| Bulk modulus, quasi-harmonic over volume (GPa) | 14.6 | ±0.2 | the fit's range |
| Cp (J/(g K)) | 0.251 | ±0.001 | supercell, mesh and strain; the expansion's bar |
| Debye temperature of the hot limit, from the mean square frequency (K) | 253 | not calculated | nothing |

Linear expansion of S41 at 300 K, to first order (10⁻⁶/K)
| Run | Along a | Along b | Along c | Least principal value | Middle | Greatest |
| --- | --- | --- | --- | --- | --- | --- |
| Main | 34.0 | 22.6 | 25.5 | 22.0 | 22.6 | 36.7 |
| Repeated with other settings | 33.4 | 23.0 | 26.0 | 22.6 | 23.0 | 36.1 |

Against temperature
| T (K) | Volume expansion, first order (10⁻⁶/K) | Volume expansion, quasi-harmonic over volume (10⁻⁶/K) | Cp, first order (J/(g K)) | Bulk modulus, quasi-harmonic over volume (GPa) |
| --- | --- | --- | --- | --- |
| 100 | 68.3 | 70.3 | 0.197 | 16.4 |
| 200 | 78.8 | 83.3 | 0.239 | 15.5 |
| 300 | 81.4 | 88.1 | 0.251 | 14.6 |
| 400 | 82.4 | 91.2 | 0.257 | 13.7 |
| 600 | 83.1 | 95.1 | 0.265 | 12.2 |

Sources of the error bar on the first-order volume expansion of S41, added in quadrature
| Source | Arithmetic | Change (10⁻⁶/K) |
| --- | --- | --- |
| supercell, mesh and strain | 81.63 − 81.39 | 0.24 |
| the two theories | 88.12 − 81.39 | 6.73 |

Limits and warnings
No bar covers anharmonicity beyond the quasi-harmonic level or the functional's error.
In S41 44% of the rms force at 600 K isn't harmonic, so its values at that temperature and above are rough.
For Li in S41 52% of the rms force isn't harmonic at 300 K, so that element's motion is rough from there.
No separate long-range electric term is added to the phonons, so the splitting of longitudinal from transverse optical modes is missing at Γ and rough near it.
Values above room temperature assume that the phase survives.

Wall time and hardware
The relaxation and the phonons at rest, under strain and at each volume, with their tests, in the learned potential, for S41 (14 atoms in the cell): 51 s on one H100 and 20 CPU cores, both shared with up to five other calculations.
